# A search for the first decomposition for S24: TiMn2Se4O2

Its self-consistent runs, the preliminary ones and those for corrections included. Energies and band edges depend on the cutoff and k-points, and different programs and functionals share no zero
| Program | Functional | Cutoff (eV) | Cell | Å³/atom | k-points | Energy (eV) | Pressure (GPa) | Largest force (eV/Å) |
| --- | --- | --- | --- | --- | --- | --- | --- | --- |
| VASP | r2scan+rvv10 (spin) | 500 | Mn1Se2 | 23.133 | 12 | −46.33498 |  | 0.1024 |
| VASP | r2scan+rvv10 (spin) | 600 | Mn1Se2 | 21.075 | 24 | −46.42053 | 0.019 | 0.0090 |
| VASP | r2scan+rvv10 (spin) | 600 | Mn1Se2 | 21.016 | 24 | −46.42048 | 0.023 | 0.0014 |
| VASP | r2scan+rvv10 (spin) | 500 | Mn2Se4 | 21.016 | 86 | −92.72496 |  | 0.0471 |
| VASP | r2scan+rvv10 (spin) | 500 | Mn1Se2 | 21.016 | 69 | −46.42782 |  | 0.0381 |
| VASP | r2scan+rvv10 (spin) | 500 | Mn1Se2 | 21.016 | 56 | −46.43065 |  | 0.0241 |
| VASP | r2scan+rvv10 (spin) | 500 | Mn2Se4 | 21.016 | 27 | −92.81032 |  | 0.0787 |
| VASP | r2scan+rvv10 (spin) | 500 | Mn1Se2 | 21.016 | 54 | −46.43150 |  | 0.0243 |
| VASP | r2scan+rvv10 (spin) | 500 | Mn2Se4 | 21.016 | 92 | −92.70565 |  | 0.0326 |
| VASP | r2scan+rvv10 (spin) | 600 | Mn1Se2 | 21.016 | 238 | −46.43953 | 0.048 | 0.0214 |
| VASP | r2scan+rvv10 (spin) | 500 | Mn1Se2 | 23.133 | 44 | −46.38756 |  | 0.0525 |
| VASP | r2scan+rvv10 (spin) | 500 | Mn2Se4 | 23.133 | 78 | −92.66646 |  | 0.1412 |
| VASP | r2scan+rvv10 (spin) | 500 | Mn1Se2 | 23.133 | 58 | −46.38562 |  | 0.0495 |
| VASP | r2scan+rvv10 (spin) | 500 | Ti4O8 | 10.222 | 16 | −146.40333 |  | 0.0331 |
| VASP | r2scan+rvv10 | 600 | Ti4O8 | 10.145 | 12 | −146.45188 | 0.024 | 0.0082 |
| VASP | r2scan+rvv10 | 600 | Ti4O8 | 10.145 | 39 | −146.45347 | 0.033 | 0.0082 |
| VASP | r2scan+rvv10 (spin) | 500 | Ti2O4 | 10.403 | 15 | −73.14892 |  | 0.0108 |
| VASP | r2scan+rvv10 | 600 | Ti2O4 | 10.331 | 12 | −73.17050 | 0.100 | 0.0048 |
| VASP | r2scan+rvv10 | 600 | Ti2O4 | 10.331 | 42 | −73.17343 | 0.074 | 0.0068 |
| VASP | r2scan+rvv10 (spin) | 500 | Mn2Se2 | 20.629 | 10 | −63.75210 |  | 0.0000 |
| VASP | r2scan+rvv10 (spin) | 600 | Mn2Se2 | 20.447 | 10 | −63.77496 | 0.106 | 0.0000 |
| VASP | r2scan+rvv10 (spin) | 600 | Mn2Se2 | 20.380 | 21 | −63.79123 | 0.049 | 0.0000 |
| VASP | r2scan+rvv10 (spin) | 500 | Mn2Se2 | 20.380 | 30 | −64.11604 |  | 0.0000 |
| VASP | r2scan+rvv10 (spin) | 500 | Mn2Se2 | 20.380 | 30 | −63.77420 |  | 0.0000 |
| VASP | r2scan+rvv10 (spin) | 500 | Mn4Se4 | 20.380 | 55 | −127.95697 |  | 0.1312 |
| VASP | r2scan+rvv10 (spin) | 500 | Mn2Se2 | 20.380 | 50 | −63.77417 |  | 0.0000 |
| VASP | r2scan+rvv10 (spin) | 500 | Mn4Se4 | 20.380 | 39 | −127.89811 |  | 0.0191 |
| VASP | r2scan+rvv10 (spin) | 500 | Mn4Se4 | 20.380 | 39 | −128.01638 |  | 0.0714 |
| VASP | r2scan+rvv10 (spin) | 600 | Mn2Se2 | 19.524 | 8 | −64.12180 | 0.080 | 0.0000 |
| VASP | r2scan+rvv10 (spin) | 600 | Mn2Se2 | 19.524 | 30 | −64.17398 | −0.033 | 0.0000 |
| VASP | r2scan+rvv10 (spin) | 500 | Ti1Se2 | 23.178 | 12 | −47.06213 |  | 0.1038 |
| VASP | r2scan+rvv10 | 600 | Ti1Se2 | 22.081 | 24 | −47.12105 | −0.026 | 0.0028 |
| VASP | r2scan+rvv10 (spin) | 500 | Ti1Se2 | 22.081 | 50 | −47.12816 |  | 0.0395 |
| VASP | r2scan+rvv10 | 500 | Ti1Se2 | 22.081 | 50 | −47.12816 |  | 0.0392 |
| VASP | r2scan+rvv10 | 600 | Ti1Se2 | 22.081 | 202 | −47.13847 | 0.210 | 0.0526 |
| VASP | r2scan+rvv10 (spin) | 500 | Ti2Mn1Se6 | 24.420 | 11 | −140.35656 |  | 0.1429 |
| VASP | r2scan+rvv10 (spin) | 600 | Ti2Mn1Se6 | 21.981 | 13 | −140.51227 | 0.032 | 0.0106 |
| VASP | r2scan+rvv10 (spin) | 600 | Ti2Mn1Se6 | 21.952 | 13 | −140.51234 | 0.007 | 0.0083 |
| VASP | r2scan+rvv10 (spin) | 500 | Ti4Mn2Se12 | 21.952 | 21 | −281.04270 |  | 0.1247 |
| VASP | r2scan+rvv10 (spin) | 500 | Ti2Mn1Se6 | 21.952 | 36 | −140.53258 |  | 0.0782 |
| VASP | r2scan+rvv10 (spin) | 500 | Ti4Mn2Se12 | 21.952 | 38 | −281.00409 |  | 0.0989 |
| VASP | r2scan+rvv10 (spin) | 500 | Ti2Mn1Se6 | 21.952 | 43 | −140.53152 |  | 0.0846 |
| VASP | r2scan+rvv10 (spin) | 600 | Ti2Mn1Se6 | 21.952 | 86 | −140.57212 | −0.024 | 0.0903 |
| VASP | r2scan+rvv10 (spin) | 500 | Ti2Mn1Se6 | 24.420 | 35 | −140.38966 |  | 0.0972 |
| VASP | r2scan+rvv10 (spin) | 500 | Ti4Mn2Se12 | 24.420 | 38 | −280.72950 |  | 0.0789 |
| VASP | r2scan+rvv10 (spin) | 500 | Ti2Mn1Se6 | 24.420 | 43 | −140.39168 |  | 0.0737 |
| VASP | r2scan+rvv10 (spin) | 500 | Mn4Se6 | 21.453 | 10 | −156.95979 |  | 0.1268 |
| VASP | r2scan+rvv10 (spin) | 600 | Mn4Se6 | 21.153 | 14 | −157.01553 | −0.002 | 0.0093 |
| VASP | r2scan+rvv10 (spin) | 500 | Mn4Se6 | 21.153 | 39 | −156.44075 |  | 0.1933 |
| VASP | r2scan+rvv10 (spin) | 500 | Mn4Se6 | 21.153 | 39 | −156.96154 |  | 0.0684 |
| VASP | r2scan+rvv10 (spin) | 500 | Mn4Se6 | 21.153 | 39 | −156.41280 |  | 0.2456 |
| VASP | r2scan+rvv10 (spin) | 500 | Mn4Se6 | 21.153 | 39 | −156.69091 |  | 0.1649 |
| VASP | r2scan+rvv10 (spin) | 500 | Mn8Se12 | 21.153 | 24 | −312.86467 |  | 0.2722 |
| VASP | r2scan+rvv10 (spin) | 500 | Mn4Se6 | 21.153 | 39 | −156.96270 |  | 0.0984 |
| VASP | r2scan+rvv10 (spin) | 500 | Mn8Se12 | 21.153 | 24 | −312.64844 |  | 0.2235 |
| VASP | r2scan+rvv10 (spin) | 500 | Mn8Se12 | 21.153 | 38 | −313.30555 |  | 0.3150 |
| VASP | r2scan+rvv10 (spin) | 500 | Mn4Se6 | 21.153 | 47 | −156.95217 |  | 0.0963 |
| VASP | r2scan+rvv10 (spin) | 600 | Mn4Se6 | 21.153 | 77 | −157.00105 | 0.082 | 0.0869 |
| VASP | r2scan+rvv10 (spin) | 500 | Ti1Mn2Se6 | 24.398 | 9 | −139.65419 |  | 0.0839 |
| VASP | r2scan+rvv10 (spin) | 600 | Ti1Mn2Se6 | 22.093 | 13 | −139.76999 | −0.045 | 0.0081 |
| VASP | r2scan+rvv10 (spin) | 600 | Ti1Mn2Se6 | 22.052 | 13 | −139.76999 | −0.015 | 0.0040 |
| VASP | r2scan+rvv10 (spin) | 500 | Ti1Mn2Se6 | 22.052 | 40 | −139.75431 |  | 0.0493 |
| VASP | r2scan+rvv10 (spin) | 500 | Ti1Mn2Se6 | 22.052 | 40 | −139.80642 |  | 0.0411 |
| VASP | r2scan+rvv10 (spin) | 500 | Ti2Mn4Se12 | 22.052 | 38 | −279.50838 |  | 0.0844 |
| VASP | r2scan+rvv10 (spin) | 500 | Ti1Mn2Se6 | 22.052 | 43 | −139.81365 |  | 0.0656 |
| VASP | r2scan+rvv10 (spin) | 500 | Ti2Mn4Se12 | 22.052 | 25 | −279.65223 |  | 0.1093 |
| VASP | r2scan+rvv10 (spin) | 500 | Ti1Mn2Se6 | 22.052 | 43 | −139.81376 |  | 0.0644 |
| VASP | r2scan+rvv10 (spin) | 500 | Ti2Mn4Se12 | 22.052 | 24 | −279.65078 |  | 0.1113 |
| VASP | r2scan+rvv10 (spin) | 500 | Ti1Mn2Se6 | 22.052 | 48 | −139.81386 |  | 0.0686 |
| VASP | r2scan+rvv10 (spin) | 600 | Ti2Mn4Se12 | 22.052 | 40 | −279.72382 | −0.323 | 0.1166 |
| VASP | r2scan+rvv10 (spin) | 500 | Ti1Mn2Se6 | 24.398 | 35 | −139.67255 |  | 0.0765 |
| VASP | r2scan+rvv10 (spin) | 500 | Ti1Mn2Se6 | 24.398 | 35 | −139.62212 |  | 0.0778 |
| VASP | r2scan+rvv10 (spin) | 500 | Ti2Mn4Se12 | 24.398 | 32 | −279.24640 |  | 0.1163 |
| VASP | r2scan+rvv10 (spin) | 500 | Ti1Mn2Se6 | 24.398 | 40 | −139.67918 |  | 0.0620 |
